# Adsorption by DFT for Zn: Zn3Ga8Co

Its self-consistent runs, the preliminary ones and those for corrections included. Energies and band edges depend on the cutoff and k-points, and different programs and functionals share no zero. A gap that is reported also takes in k-points off these meshes
| Program | Functional | Cutoff (eV) | Cell | Å³/atom | k-points | Energy (eV) | Band edges on its mesh (eV) | Pressure (GPa) | Largest force (eV/Å) |
| --- | --- | --- | --- | --- | --- | --- | --- | --- | --- |
| Our DFT code | r2scan+rvv10 | 500 | Zn2 | 14.220 | 36 | −6649.08945 |  | −0.202 | 0.0000 |
| Our DFT code | r2scan+rvv10 | 500 | Zn2 | 14.081 | 240 | −6649.14094 |  | −0.002 | 0.0000 |
| Our DFT code | r2scan+rvv10 | 500 | Zn2 | 14.079 | 520 | −6649.13604 |  | 0.000 | 0.0000 |
| Our DFT code | r2scan+rvv10 | 500 | Zn4 | 31.219 | 24 | −13297.81721 |  | −0.837 | 0.0193 |
| Our DFT code | r2scan+rvv10 | 500 | Zn16H1 | 29.382 | 4 | −53206.56691 |  | −0.699 | 0.2165 |
| Our DFT code | r2scan+rvv10 | 500 | Zn16H1 | 29.382 | 4 | −53205.97752 |  | −1.365 | 0.3346 |
| Our DFT code | r2scan+rvv10 | 500 | Zn16H1 | 29.382 | 4 | −53206.62098 |  | −0.614 | 0.1787 |
| Our DFT code | r2scan+rvv10 | 500 | Zn16H1 | 29.382 | 7 | −53206.15761 |  | −1.555 | 0.3401 |
| Our DFT code | r2scan+rvv10 | 500 | Zn16H1 | 29.382 | 5 | −53206.88259 |  | −0.739 | 0.0521 |
| Our DFT code | r2scan+rvv10 | 500 | Zn16H1 | 29.382 | 5 | −53206.88436 |  | −0.689 | 0.0655 |
| Our DFT code | r2scan+rvv10 | 500 | Zn16H1 | 29.382 | 5 | −53206.46024 |  | −0.485 | 0.1380 |
| Our DFT code | r2scan+rvv10 | 500 | Zn16H1 | 29.382 | 10 | −53206.72750 |  | −0.633 | 0.1041 |
| Our DFT code | r2scan+rvv10 | 500 | Zn16H1 | 29.382 | 10 | −53206.73781 |  | −0.679 | 0.1185 |
| Our DFT code | r2scan+rvv10 | 500 | Zn16 | 31.219 | 10 | −53191.38775 |  | −0.862 | 0.0571 |
| Our DFT code | r2scan+rvv10 | 500 | Zn16C1O1 | 27.750 | 10 | −54009.04393 |  | −1.498 | 0.2579 |
| Our DFT code | r2scan+rvv10 | 500 | Zn16C1O1 | 27.750 | 10 | −54009.00844 |  | −1.219 | 0.2581 |
| Our DFT code | r2scan+rvv10 | 500 | Zn16C1O1 | 27.750 | 13 | −54009.50263 |  | −1.024 | 0.1006 |
| Our DFT code | r2scan+rvv10 | 500 | Zn16C1O1 | 27.750 | 13 | −54009.42806 |  | −0.863 | 0.0792 |
| Our DFT code | r2scan+rvv10 | 500 | Zn16C1O1 | 27.750 | 34 | −54009.28583 |  | −0.999 | 0.1311 |
| Our DFT code | r2scan+rvv10 | 500 | Zn16 | 31.219 | 13 | −53191.56301 |  | −0.827 | 0.0699 |
| Our DFT code | r2scan+rvv10 | 500 | Zn16 | 31.219 | 5 | −53191.55596 |  | −0.862 | 0.1169 |
| Our DFT code | r2scan+rvv10 | 500 | H2 | 975.000 | 1 | −31.80139 | −10.7587 0.1264 | 0.000 | 0.0089 |
| Our DFT code | r2scan+rvv10 | 500 | O1C1 | 975.000 | 1 | −817.71846 | −9.3263 −1.5222 | 0.000 | 0.0030 |
